# A search for the whole electrode reaction for F1-1: Si3SnGeO9

Its self-consistent runs, the preliminary ones and those for corrections included. Energies and band edges depend on the cutoff and k-points, and different programs and functionals share no zero
| Program | Functional | Cutoff (eV) | Cell | Å³/atom | k-points | Energy (eV) | Pressure (GPa) | Largest force (eV/Å) |
| --- | --- | --- | --- | --- | --- | --- | --- | --- |
| VASP | r2scan+rvv10 (spin) | 500 | Ge2O4 | 9.317 | 24 | −61.27382 |  | 0.2154 |
| VASP | r2scan+rvv10 | 600 | Ge2O4 | 9.285 | 16 | −61.29690 | −0.192 | 0.0018 |
| VASP | r2scan+rvv10 | 600 | Ge2O4 | 9.285 | 72 | −61.30058 | 0.066 | 0.0069 |
| VASP | r2scan+rvv10 (spin) | 500 | Si3O6 | 12.652 | 13 | −88.07432 |  | 0.0494 |
| VASP | r2scan+rvv10 | 600 | Si3O6 | 12.206 | 7 | −88.09408 | −0.076 | 0.0245 |
| VASP | r2scan+rvv10 | 600 | Si3O6 | 12.206 | 27 | −88.09413 | −0.072 | 0.0242 |
| VASP | r2scan+rvv10 (spin) | 500 | Sn2O4 | 12.091 | 15 | −83.33456 |  | 0.0493 |
| VASP | r2scan+rvv10 | 600 | Sn2O4 | 12.022 | 12 | −83.33614 | −0.017 | 0.0026 |
| VASP | r2scan+rvv10 | 600 | Sn2O4 | 12.022 | 42 | −83.34061 | 0.068 | 0.0047 |
| VASP | r2scan+rvv10 (spin) | 500 | Li30Ge8 | 15.769 | 3 | −242.70577 |  | 0.0355 |
| VASP | r2scan+rvv10 | 600 | Li30Ge8 | 15.877 | 4 | −242.95756 | 0.030 | 0.0120 |
| VASP | r2scan+rvv10 | 600 | Li30Ge8 | 15.877 | 10 | −242.91018 | −0.058 | 0.0190 |
| VASP | r2scan+rvv10 (spin) | 500 | Li2O1 | 7.961 | 16 | −19.90133 |  | 0.0000 |
| VASP | r2scan+rvv10 | 600 | Li2O1 | 7.968 | 10 | −19.90801 | 0.002 | 0.0000 |
| VASP | r2scan+rvv10 | 600 | Li2O1 | 7.968 | 35 | −19.90823 | 0.003 | 0.0000 |
| VASP | r2scan+rvv10 (spin) | 500 | Li30Si8 | 15.609 | 3 | −200.65384 |  | 0.0386 |
| VASP | r2scan+rvv10 | 600 | Li30Si8 | 15.679 | 4 | −200.87439 | 0.052 | 0.0097 |
| VASP | r2scan+rvv10 | 600 | Li30Si8 | 15.679 | 10 | −200.82317 | −0.058 | 0.0156 |
| VASP | r2scan+rvv10 (spin) | 500 | Li30Sn8 | 18.597 | 3 | −331.44026 |  | 0.0496 |
| VASP | r2scan+rvv10 | 600 | Li30Sn8 | 18.605 | 4 | −331.71199 | 0.066 | 0.0054 |
| VASP | r2scan+rvv10 | 600 | Li30Sn8 | 18.605 | 8 | −331.67441 | −0.019 | 0.0122 |
| VASP | r2scan+rvv10 (spin) | 500 | Li26Si8 | 15.489 | 6 | −184.05592 |  | 0.1168 |
| VASP | r2scan+rvv10 | 600 | Li26Si8 | 15.525 | 8 | −184.28201 | 0.025 | 0.0227 |
| VASP | r2scan+rvv10 | 600 | Li26Si8 | 15.525 | 24 | −184.24967 | −0.074 | 0.0499 |
